# Thermal expansion and heat capacity: CeV3SbF20, polymorph S155

The nominal charges in CeV3SbF20 are Ce +3, V +4, Sb +5 and F -1.

Thermal expansion and heat capacity of polymorph S155, from harmonic phonons in the learned potential
| At 300 K | Value | Error bar | The bar covers |
| --- | --- | --- | --- |
| Volume expansion, first order (10⁻⁶/K) | 39.2 | ±10.7 | supercell, mesh and strain; the two theories |
| Volume expansion, quasi-harmonic over volume (10⁻⁶/K) | 49.7 | ±11.7 | the two theories; the fit's range |
| Grüneisen parameter, αBV/Cv | 0.52 | ±0.14 | supercell, mesh and strain; the two theories |
| Cp (J/(K mol of atoms)) | 20.18 | ±0.10 | supercell, mesh and strain; the expansion's bar |
| Vibrational entropy (J/(K mol of atoms)) | 24.30 | ±0.21 | supercell, mesh and strain |
| Static bulk modulus (GPa) | 31.0 | ±0.1 | supercell, mesh and strain |
| Bulk modulus, quasi-harmonic over volume (GPa) | 26.3 | ±1.4 | the fit's range |
| Cp (J/(g K)) | 0.635 | ±0.003 | supercell, mesh and strain; the expansion's bar |
| Debye temperature of the hot limit, from the mean square frequency (K) | 701 | not calculated | nothing |

Linear expansion of S155 at 300 K, to first order (10⁻⁶/K)
| Run | Along a | Along b | Along c | Least principal value | Middle | Greatest |
| --- | --- | --- | --- | --- | --- | --- |
| Main | 1.0 | 25.1 | 16.6 | −4.1 | 18.2 | 25.1 |
| Repeated with other settings | −2.5 | 28.1 | 19.8 | −7.7 | 21.0 | 28.1 |

Against temperature
| T (K) | Volume expansion, first order (10⁻⁶/K) | Volume expansion, quasi-harmonic over volume (10⁻⁶/K) | Cp, first order (J/(g K)) | Bulk modulus, quasi-harmonic over volume (GPa) |
| --- | --- | --- | --- | --- |
| 100 | 22.7 | 27.2 | 0.313 | 28.9 |
| 200 | 34.0 | 41.2 | 0.526 | 27.7 |
| 300 | 39.2 | 49.7 | 0.635 | 26.3 |
| 400 | 41.8 | 56.2 | 0.693 | 24.9 |
| 600 | 44.0 | 68.5 | 0.747 | 21.7 |
| 900 | 45.1 | none | 0.780 | none |

Sources of the error bar on the first-order volume expansion of S155, added in quadrature
| Source | Arithmetic | Change (10⁻⁶/K) |
| --- | --- | --- |
| supercell, mesh and strain | 41.43 − 39.22 | 2.21 |
| the two theories | 49.72 − 39.22 | 10.50 |

Limits and warnings
No bar covers anharmonicity beyond the quasi-harmonic level or the functional's error.
For these phonons DFT's structure of S155 was relaxed afresh in the learned potential, which changed it by 2.0% in volume and up to 0.36 Å in an atom's place. The phonons are those of the result, which can differ from the search's structure too.
With the force constants interpolated between the supercell's own wave vectors, S155 has imaginary modes down to 0.03i THz, which are left out of any sum that meets them. They may be artefacts of that interpolation.
The potential has no spins, so magnetic order, its heat capacity and its coupling to the lattice are left out.
In S155 50% of the rms force at 600 K isn't harmonic, so its values at that temperature and above are rough.
For F in S155 40% of the rms force isn't harmonic at 300 K, so that element's motion is rough from there.
No separate long-range electric term is added to the phonons, so the splitting of longitudinal from transverse optical modes is missing at Γ and rough near it.
Values above room temperature assume that the phase survives.

Wall time and hardware
The relaxation and the phonons at rest, under strain and at each volume, with their tests, in the learned potential, for S155 (50 atoms in the cell): 20 s on one H100 and 20 CPU cores, both shared with up to five other calculations.


The route over volume fits a parabola to the phonons' free energy and entropy. On the same volumes, other polynomials give:
| T (K) | Fit | Volume expansion (10⁻⁶/K) | Bulk modulus (GPa) |
| --- | --- | --- | --- |
| 600 | Parabola, as above | 68.5 | 21.7 |
| 600 | Cubic | 108.3 | 14.7 |
| 600 | Quartic | 234.9 | 6.9 |
So these quasi-harmonic values hang on the fit's order, which no bar covers. The higher orders also follow the noise more, so they
  don't replace the parabola's.